# A search under pressure: KH2Pb2AuO4

DFT here is VASP in r²SCAN+rVV10.

S9 at 5 GPa, as DFT relaxed it:
P21; a 8.165, b 4.760, c 14.403, α 90.0, β 90.5, γ 90.0
K 2a 0.092 0.526 0.641
K 2a 0.566 0.526 0.100
H 2a 0.299 0.687 0.764
H 2a 0.997 0.680 0.485
H 2a 0.732 0.675 0.250
H 2a 0.465 0.520 0.868
Pb 2a 0.231 0.516 0.367
Pb 2a 0.643 0.516 0.451
Pb 2a 0.776 0.522 0.845
Pb 2a 0.154 0.523 0.965
Au 2a 0.538 0.512 0.681
Au 2a 0.993 0.516 0.186
O 2a 0.628 0.023 0.500
O 2a 0.742 0.521 0.600
O 2a 0.997 0.503 0.450
O 2a 0.217 0.988 0.745
O 2a 0.115 0.028 0.010
O 2a 0.213 0.528 0.118
O 2a 0.543 0.527 0.921
O 2a 0.654 0.995 0.232
K has 7 or 8 O at 2.55–3.13 Å; H has 1 O at 0.98–1.00 Å; Pb has 4 O at 2.21–2.52 Å; Au has 2 O at 2.00–2.05 Å.

VASP's OSZICAR for S9 at 5 GPa, and the stress from its OUTCAR, to which the script adds a correction for the finite basis (the Pulay stress):
       N       E                     dE             d eps       ncg     rms          rms(c)
DAV:   1    -0.837972414841E+03   -0.83797E+03   -0.59934E+00  7744   0.169E+01    0.526E+00
DAV:   2    -0.837942377468E+03    0.30037E-01   -0.70218E-01  9272   0.599E+00    0.427E+00
DAV:   3    -0.837939607610E+03    0.27699E-02   -0.13088E-01  9256   0.296E+00    0.183E+00
DAV:   4    -0.837939414319E+03    0.19329E-03   -0.21574E-02  9216   0.113E+00    0.363E-01
DAV:   5    -0.837938985152E+03    0.42917E-03   -0.30439E-03  9216   0.407E-01    0.158E-01
DAV:   6    -0.837939063688E+03   -0.78536E-04   -0.52017E-04  8664   0.181E-01    0.566E-02
DAV:   7    -0.837939060125E+03    0.35628E-05   -0.35283E-05  4848   0.830E-02
   1 F= -.83793906E+03 E0= -.83793906E+03  d E =-.248454E-24
  in kB      49.23485    47.57387    48.51607     0.00000     0.00000    -0.26682
  external pressure =       48.44 kB  Pullay stress =        0.00 kB

S272 at 5 GPa, as DFT relaxed it:
P21/m; a 5.670, b 4.836, c 10.233, α 90.0, β 96.7, γ 90.0
K 2e 0.761 0.250 0.056
H 2e 0.871 0.250 0.814
H 2e 0.195 0.250 0.997
Pb 2e 0.197 0.250 0.656
Pb 2e 0.283 0.250 0.273
Au 2e 0.668 0.250 0.520
O 2e 0.040 0.250 0.850
O 2e 0.331 0.250 0.066
O 2e 0.603 0.250 0.715
O 2e 0.692 0.250 0.321
K has 7 O at 2.46–2.79 Å; H has 1 O at 0.98 Å; Pb has 4 O at 2.16–2.50 Å; Au has 2 O at 2.06–2.07 Å.

VASP's OSZICAR for S272 at 5 GPa, and the stress from its OUTCAR, to which the script adds a correction for the finite basis (the Pulay stress):
       N       E                     dE             d eps       ncg     rms          rms(c)
DAV:   1    -0.419000776732E+03   -0.41900E+03   -0.32688E+00  7288   0.163E+01    0.247E+00
DAV:   2    -0.418926574224E+03    0.74203E-01   -0.39452E-01  8120   0.766E+00    0.292E+00
DAV:   3    -0.418927314655E+03   -0.74043E-03   -0.56164E-02  8296   0.179E+00    0.250E+00
DAV:   4    -0.418934067267E+03   -0.67526E-02   -0.26420E-02  8368   0.215E+00    0.554E-01
DAV:   5    -0.418926092510E+03    0.79748E-02   -0.16744E-02  8056   0.177E+00    0.195E-01
DAV:   6    -0.418926405767E+03   -0.31326E-03   -0.46002E-03  7776   0.353E-01    0.172E-01
DAV:   7    -0.418926478667E+03   -0.72900E-04   -0.17293E-04  7688   0.127E-01    0.146E-01
DAV:   8    -0.418926449711E+03    0.28957E-04   -0.10643E-04  7896   0.144E-01    0.683E-02
DAV:   9    -0.418926425679E+03    0.24032E-04   -0.42267E-05  6584   0.631E-02    0.508E-02
DAV:  10    -0.418926424511E+03    0.11674E-05   -0.85112E-06  3848   0.294E-02
   1 F= -.41892642E+03 E0= -.41892642E+03  d E =-.566992E-28
  in kB      49.59074    49.30312    48.96653     0.00000     0.00000    -0.02479
  external pressure =       49.29 kB  Pullay stress =        0.00 kB

S2 at 5 GPa, as DFT relaxed it:
P21; a 8.017, b 4.952, c 8.060, α 90.0, β 117.7, γ 90.0
K 2a 0.526 0.477 0.701
H 2a 0.484 0.232 0.002
H 2a 0.427 0.467 0.227
Pb 2a 0.092 0.473 0.201
Pb 2a 0.814 0.470 0.422
Au 2a 0.173 0.462 0.866
O 2a 0.877 0.009 0.508
O 2a 0.887 0.507 0.726
O 2a 0.406 0.481 0.337
O 2a 0.545 0.921 0.982
K has 6 O at 2.56–2.88 Å; H has 1 O at 0.98–0.99 Å; Pb has 3 O at 2.23–2.37 Å; Au has 2 O at 2.02–2.04 Å.

VASP's OSZICAR for S2 at 5 GPa, and the stress from its OUTCAR, to which the script adds a correction for the finite basis (the Pulay stress):
       N       E                     dE             d eps       ncg     rms          rms(c)
DAV:   1    -0.418985781223E+03   -0.41899E+03   -0.32791E+00  7352   0.163E+01    0.269E+00
DAV:   2    -0.418954958333E+03    0.30823E-01   -0.30237E-01  7840   0.689E+00    0.345E+00
DAV:   3    -0.418955954984E+03   -0.99665E-03   -0.29602E-02  8136   0.135E+00    0.298E+00
DAV:   4    -0.418956903925E+03   -0.94894E-03   -0.14808E-02  8232   0.155E+00    0.828E-01
DAV:   5    -0.418954442333E+03    0.24616E-02   -0.63813E-03  8528   0.960E-01    0.308E-01
DAV:   6    -0.418954288178E+03    0.15415E-03   -0.21462E-03  8384   0.361E-01    0.259E-01
DAV:   7    -0.418954342405E+03   -0.54228E-04   -0.13042E-04  7656   0.124E-01    0.120E-01
DAV:   8    -0.418954281003E+03    0.61403E-04   -0.10861E-04  7632   0.162E-01    0.462E-02
DAV:   9    -0.418954270253E+03    0.10750E-04   -0.97544E-05  7416   0.840E-02    0.221E-02
DAV:  10    -0.418954271358E+03   -0.11051E-05   -0.47440E-06  3424   0.251E-02
   1 F= -.41895427E+03 E0= -.41895427E+03  d E =-.298040-101
  in kB      48.14824    48.54430    48.52975     0.00000     0.00000    -0.05439
  external pressure =       48.41 kB  Pullay stress =        0.00 kB

Au at 5 GPa, as DFT relaxed it:
Fm-3m; a 4.064, b 4.064, c 4.064, α 90.0, β 90.0, γ 90.0
Au 4a 0.000 0.000 0.000
Au has 12 neighbours at 2.87 Å.

VASP's OSZICAR for Au at 5 GPa, and the stress from its OUTCAR, to which the script adds a correction for the finite basis (the Pulay stress):
       N       E                     dE             d eps       ncg     rms          rms(c)
DAV:   1    -0.494329432658E+02   -0.49433E+02   -0.59741E-01  8000   0.126E+01    0.529E+00
DAV:   2    -0.494201927542E+02    0.12751E-01   -0.84455E-03  7880   0.175E+00    0.350E+00
DAV:   3    -0.494195463688E+02    0.64639E-03   -0.33655E-03  7928   0.841E-01    0.622E-01
DAV:   4    -0.494194251395E+02    0.12123E-03   -0.27904E-04  7480   0.449E-01    0.304E-02
DAV:   5    -0.494194347558E+02   -0.96163E-05   -0.14158E-05  6632   0.371E-02    0.183E-02
DAV:   6    -0.494194369080E+02   -0.21522E-05   -0.34239E-07  6360   0.140E-02    0.120E-03
DAV:   7    -0.494194369799E+02   -0.71889E-07   -0.80438E-08  3712   0.278E-03
   1 F= -.49419437E+02 E0= -.49418959E+02  d E =-.955955E-03
  in kB      51.37780    51.37780    51.37780    -0.00000    -0.00000     0.00000
  external pressure =       51.38 kB  Pullay stress =        0.00 kB

PbO at 5 GPa, as DFT relaxed it:
Pbcm; a 5.597, b 5.235, c 4.677, α 90.0, β 90.0, γ 90.0
Pb 4d 0.745 0.500 0.250
O 4d 0.355 0.417 0.250
Pb has 4 O at 2.22–2.44 Å.

VASP's OSZICAR for PbO at 5 GPa, and the stress from its OUTCAR, to which the script adds a correction for the finite basis (the Pulay stress):
       N       E                     dE             d eps       ncg     rms          rms(c)
DAV:   1    -0.255186571418E+03   -0.25519E+03   -0.17612E+00  4784   0.183E+01    0.106E+00
DAV:   2    -0.255187177078E+03   -0.60566E-03   -0.15130E-01  5632   0.473E+00    0.476E-01
DAV:   3    -0.255188034729E+03   -0.85765E-03   -0.11253E-02  5216   0.104E+00    0.248E-01
DAV:   4    -0.255188794752E+03   -0.76002E-03   -0.25115E-03  5224   0.508E-01    0.796E-02
DAV:   5    -0.255188861804E+03   -0.67052E-04   -0.38765E-04  5600   0.240E-01    0.332E-02
DAV:   6    -0.255188846944E+03    0.14861E-04   -0.44746E-05  4320   0.112E-01    0.111E-02
DAV:   7    -0.255188848274E+03   -0.13307E-05   -0.98295E-06  3624   0.264E-02
   1 F= -.25518885E+03 E0= -.25518885E+03  d E =-.227442E-23
  in kB      47.25146    47.35766    48.94652     0.00000     0.00000     0.00000
  external pressure =       47.85 kB  Pullay stress =        0.00 kB

K2PbO3 at 5 GPa, as DFT relaxed it:
P63/mcm; a 5.886, b 5.886, c 12.000, α 90.0, β 90.0, γ 120.0
K 6g 0.695 0.695 0.750
K 2b 0.000 0.000 0.500
Pb 4d 0.333 0.667 0.000
O 12k 0.617 0.617 0.397
K has 6 O at 2.55–2.71 Å; Pb has 6 O at 2.21 Å.

VASP's OSZICAR for K2PbO3 at 5 GPa, and the stress from its OUTCAR, to which the script adds a correction for the finite basis (the Pulay stress):
       N       E                     dE             d eps       ncg     rms          rms(c)
DAV:   1    -0.391375558337E+03   -0.39138E+03   -0.48107E+00  3568   0.165E+01    0.309E+00
DAV:   2    -0.391383166226E+03   -0.76079E-02   -0.40487E-01  4768   0.511E+00    0.200E+00
DAV:   3    -0.391388865071E+03   -0.56988E-02   -0.42958E-02  4184   0.141E+00    0.741E-01
DAV:   4    -0.391389766399E+03   -0.90133E-03   -0.39820E-03  4640   0.415E-01    0.135E-01
DAV:   5    -0.391389801651E+03   -0.35253E-04   -0.59556E-04  4344   0.218E-01    0.109E-01
DAV:   6    -0.391389790562E+03    0.11089E-04   -0.42933E-05  3360   0.468E-02    0.328E-02
DAV:   7    -0.391389783794E+03    0.67685E-05   -0.12792E-05  2336   0.434E-02
   1 F= -.39138978E+03 E0= -.39138978E+03  d E =-.284388E-66
  in kB      49.64773    49.64773    48.83441    -0.00000    -0.00000    -0.00000
  external pressure =       49.38 kB  Pullay stress =        0.00 kB

K2H6PbO6 at 5 GPa, as DFT relaxed it:
R-3; a 6.326, b 6.326, c 12.575, α 90.0, β 90.0, γ 120.0
K 6c 0.333 0.667 0.950
H 18f 0.654 0.774 0.141
Pb 3a 0.000 0.000 0.000
O 18f 0.685 0.915 0.096
K has 9 O at 2.70–2.95 Å; H has 1 O at 0.99 Å; Pb has 6 O at 2.16 Å.

VASP's OSZICAR for K2H6PbO6 at 5 GPa, and the stress from its OUTCAR, to which the script adds a correction for the finite basis (the Pulay stress):
       N       E                     dE             d eps       ncg     rms          rms(c)
DAV:   1    -0.146266159730E+03   -0.14627E+03   -0.21031E+00  3406   0.189E+01    0.140E+00
DAV:   2    -0.146264086826E+03    0.20729E-02   -0.20151E-01  4880   0.583E+00    0.732E-01
DAV:   3    -0.146265217010E+03   -0.11302E-02   -0.12560E-02  4596   0.125E+00    0.399E-01
DAV:   4    -0.146265511415E+03   -0.29440E-03   -0.23883E-03  4960   0.482E-01    0.112E-01
DAV:   5    -0.146265458424E+03    0.52990E-04   -0.33367E-04  4744   0.277E-01    0.469E-02
DAV:   6    -0.146265467316E+03   -0.88922E-05   -0.73227E-05  4576   0.680E-02    0.268E-02
DAV:   7    -0.146265461290E+03    0.60262E-05   -0.64249E-06  2624   0.445E-02    0.105E-02
DAV:   8    -0.146265462208E+03   -0.91771E-06   -0.21401E-05  3232   0.282E-02
   1 F= -.14626546E+03 E0= -.14626546E+03  d E =-.187844E-21
  in kB      45.90419    45.90419    46.42485     0.00014     0.00000    -0.00000
  external pressure =       46.08 kB  Pullay stress =        0.00 kB
